# A swap for S1: Tl2GaRhF6

Its self-consistent runs, the preliminary ones and those for corrections included. Energies and band edges depend on the cutoff and k-points, and different programs and functionals share no zero. A gap that is reported also takes in k-points off these meshes
| Program | Functional | Cutoff (eV) | Cell | Å³/atom | k-points | Energy (eV) | Band edges on its mesh (eV) | Pressure (GPa) | Largest force (eV/Å) |
| --- | --- | --- | --- | --- | --- | --- | --- | --- | --- |
| Our DFT code | r2scan+rvv10 | 500 | Tl8Ga4Rh4F24 | 15.462 | 10 | −151893.92236 | 7.3143 8.2699 | −0.456 | 0.1113 |
| Our DFT code | r2scan+rvv10 | 500 | Tl8Ga4Rh4F24 | 15.405 | 19 | −151893.93276 | 7.3509 8.2891 | −0.001 | 0.0018 |
| Our DFT code | r2scan+rvv10 | 500 | Tl8Ga4Rh4F24 | 15.405 | 52 | −151893.93281 | 7.3509 8.2698 | −0.001 | 0.0018 |
| Our DFT code | r2scan+rvv10 | 500 | Tl8Ga4Rh4F24 | 15.405 | 37 | −151893.93278 | 7.3509 8.2966 | −0.001 | 0.0017 |
| Our DFT code | r2scan+rvv10 | 500 | Tl16Rh8Ga8F48 | 15.405 | 6 | −303786.99340 | 7.3499 7.9630 | 0.267 | 0.0124 |
| Our DFT code | r2scan+rvv10 (spin) | 500 | Tl16Rh8Ga8F48 | 15.405 | 6 | −303786.99340 | 7.3499 7.9630 | 0.267 | 0.0123 |
| Our DFT code | r2scan+rvv10 | 500 | Tl16Ga8Rh8F48 | 15.405 | 6 | −303786.17981 | 7.8311 8.2665 | 0.360 | 0.0087 |
| Our DFT code | r2scan+rvv10 (spin) | 500 | Tl16Ga8Rh8F48 | 15.405 | 6 | −303786.17981 | 7.8312 8.2665 | 0.360 | 0.0087 |
| Our DFT code | r2scan+rvv10 | 500 | Tl16Ga8Rh8F48 | 15.405 | 6 | −303786.15561 | 7.8106 8.3116 | 0.336 | 0.0113 |
| Our DFT code | r2scan+rvv10 (spin) | 500 | Tl16Ga8Rh8F48 | 15.405 | 6 | −303786.15561 | 7.8107 8.3115 | 0.336 | 0.0112 |
| Our DFT code | r2scan+rvv10 | 500 | Tl8Ga4Rh4F24 | 15.405 | 37 | −151893.93277 | 7.3509 8.2885 | −0.001 | 0.0018 |
| Our DFT code | r2scan+rvv10 | 500 | Tl8Ga4Rh4F24 | 15.405 | 26 | −151893.93280 | 7.3509 8.3171 |  |  |
| Our DFT code | r2scan+rvv10 | 500 | Tl8Ga4Rh4F24 | 15.405 | 10 | −151893.93269 | 7.3511 8.2699 | −0.001 | 0.0028 |
| Our DFT code | r2scan+rvv10 | 500 | Tl16Rh8Ga8F48 | 15.405 | 19 | −303787.00473 | 7.3502 7.9674 | 0.267 | 0.0187 |
| Our DFT code | r2scan+rvv10 | 500 | Tl16Ga8Rh8F48 | 15.405 | 6 | −303787.86515 | 7.3516 8.2713 | 0.003 | 0.0137 |
